# Phonons of RbCl in DFT: Rb3Er2Cl3O12

Calculated with VASP (r²SCAN+rVV10) and phonopy.

## The displacements

| Run | Atom | Displacement (Å) | Energy above the undisplaced cell (meV) | Restoring force over displacement (eV/Å²) | Electronic steps |
| --- | --- | --- | --- | --- | --- |
| 1 | Cl 1 | −0.0000 0.0063 −0.0190 | 0.38 | 1.909 | 10 |
| 2 | Rb 14 | −0.0000 0.0063 −0.0190 | 0.41 | 2.031 | 9 |
| 3 | Cl 1 | 0.0000 −0.0063 0.0190 | 0.38 | 1.906 | 8 |
| 4 | Rb 14 | 0.0000 −0.0063 0.0190 | 0.41 | 2.035 | 10 |

## The run that the report quotes

```
DAV:   4    -0.339505436679E+03   -0.40242E-02   -0.16262E-02   336   0.341E-01    0.130E+00
DAV:   5    -0.339506156225E+03   -0.71955E-03   -0.10859E-03   360   0.100E-01    0.183E+00
DAV:   6    -0.339505905786E+03    0.25044E-03   -0.13831E-03   336   0.834E-02    0.257E-01
DAV:   7    -0.339505910369E+03   -0.45824E-05   -0.62180E-05   344   0.193E-02    0.182E-01
DAV:   8    -0.339505907481E+03    0.28881E-05   -0.19218E-05   376   0.139E-02    0.784E-02
DAV:   9    -0.339505905803E+03    0.16776E-05   -0.22233E-06   216   0.411E-03    0.447E-02
DAV:  10    -0.339505905408E+03    0.39539E-06   -0.15092E-06   216   0.331E-03
   1 F= -.33950591E+03 E0= -.33950591E+03  d E =-.201014E-27
```

```
  FREE ENERGIE OF THE ION-ELECTRON SYSTEM (eV)
  ---------------------------------------------------
  free  energy   TOTEN  =      -339.50590541 eV

  energy  without entropy=     -339.50590541  energy(sigma->0) =     -339.50590541
 POSITION                                       TOTAL-FORCE (eV/Angst)
 -----------------------------------------------------------------------------------
     -0.00000     -3.27673     -6.55345         0.000176     -0.000351      0.011118
      0.00000      0.00000     -3.27673         0.000254     -0.004103      0.001814
      6.55345     -3.27673     -6.55345         0.000789      0.000477     -0.000552
      3.27673     -3.27673     -3.27673        -0.000342     -0.000563      0.001871
      3.27673     -0.00000      0.00000        -0.000543     -0.000645     -0.000424
      6.55345     -3.27673      0.00000        -0.000336     -0.000522      0.001984
      3.27673     -6.55345     -6.55345         0.000884     -0.000914      0.000007
     -0.00000     -3.27673     -0.00000         0.000168     -0.000273      0.012420
      6.55345     -6.55345     -3.27673        -0.000736     -0.000398     -0.000427
      3.27673      0.00000     -6.55345         0.000793      0.000632     -0.000729
     -0.00000     -6.55345     -3.27673        -0.000060     -0.004124      0.001753
      6.55345      0.00000     -3.27673        -0.000397      0.000773     -0.000791
      3.27673     -6.55345      0.00000        -0.000526      0.000661     -0.000826
     -0.00000     -3.28305     -3.25775        -0.000146      0.012887     -0.038602
      0.00000      0.00000      0.00000         0.000039      0.002421      0.000492
      6.55345     -3.27673     -3.27673         0.002775      0.000231      0.001592
      3.27673     -3.27673      0.00000         0.002744      0.000255      0.001602
     -0.00000     -6.55345     -6.55345         0.000011      0.002346      0.000426
      6.55345      0.00000     -6.55345        -0.002858      0.000155      0.001379
      3.27673     -6.55345     -3.27673         0.001048     -0.000427     -0.000504
      0.00000     -0.00000     -6.55345         0.000027     -0.003243      0.003557
      6.55345     -6.55345      0.00000        -0.000895     -0.000826     -0.000792
      3.27673      0.00000     -3.27673        -0.000827     -0.000944     -0.000849
      0.00000     -6.55345     -0.00000        -0.000031     -0.003222      0.003667
      6.55345     -0.00000     -0.00000         0.000914     -0.000409     -0.000558
      3.27673     -3.27673     -6.55345        -0.002925      0.000123      0.001373
 -----------------------------------------------------------------------------------
    total drift:                                0.000217      0.000047     -0.000124
```

## Frequencies at the wave vectors that the supercell holds, in THz

(0.385, 0.231, −0.077): 1.27 1.65 2.58 3.70 3.85 4.15

(−0.231, 0.462, −0.154): 1.69 2.12 2.74 3.50 3.80 4.25

Further known sources of error: the mesh of k-points or wave vectors.
